# More states and competing phases in DFT: Mg3Ga2B4O12

DFT here is VASP in r²SCAN+rVV10.

S2, as DFT relaxed it:
P-1; a 3.162, b 7.647, c 9.117, α 107.3, β 99.7, γ 90.8
Mg 1g 0.000 0.500 0.500
Mg 2i 0.188 0.839 0.872
Ga 2i 0.526 0.824 0.535
B 2i 0.362 0.514 0.216
B 2i 0.659 0.165 0.801
O 2i 0.447 0.573 0.382
O 2i 0.067 0.771 0.622
O 2i 0.304 0.950 0.111
O 2i 0.401 0.915 0.361
O 2i 0.676 0.353 0.860
O 2i 0.324 0.334 0.144
Mg has 6 O at 2.03–2.24 Å; Ga has 5 O at 1.86–1.99 Å; B has 3 O at 1.33–1.42 Å.

The relaxation of S2 on the coarser k-mesh, printed by the script:
step   energy/eV  volume/Å³  force/(eV/Å)  pressure/GPa  cycles
   1  -188.09009    207.372        0.2742         0.678      21
   2  -188.10311    207.031        0.0199         -0.06      11

VASP's OSZICAR for S2, on the final 7×3×3 k-mesh:
       N       E                     dE             d eps       ncg     rms          rms(c)
DAV:   1    -0.188127493770E+03   -0.18813E+03   -0.36009E+00  7016   0.167E+01    0.179E+00
DAV:   2    -0.188112507758E+03    0.14986E-01   -0.29427E-01  9840   0.464E+00    0.276E+00
DAV:   3    -0.188115824381E+03   -0.33166E-02   -0.19781E-02  8080   0.843E-01    0.286E+00
DAV:   4    -0.188115091523E+03    0.73286E-03   -0.33854E-03  9456   0.660E-01    0.453E+00
DAV:   5    -0.188110523012E+03    0.45685E-02   -0.54533E-02  9616   0.196E+00    0.218E+00
DAV:   6    -0.188110486103E+03    0.36909E-04   -0.45654E-03  8784   0.543E-01    0.135E+00
DAV:   7    -0.188110527731E+03   -0.41628E-04   -0.45935E-04  9828   0.108E-01    0.118E+00
DAV:   8    -0.188110374753E+03    0.15298E-03   -0.38554E-05  7228   0.558E-02    0.128E+00
DAV:   9    -0.188110513458E+03   -0.13871E-03   -0.11735E-03  8676   0.399E-01    0.815E-01
DAV:  10    -0.188110808025E+03   -0.29457E-03   -0.23573E-04  7712   0.108E-01    0.561E-01
DAV:  11    -0.188110875515E+03   -0.67490E-04   -0.52036E-06  4996   0.228E-02    0.502E-01
DAV:  12    -0.188111357896E+03   -0.48238E-03   -0.32485E-05  5492   0.690E-02    0.865E-02
DAV:  13    -0.188111494301E+03   -0.13640E-03   -0.19692E-05  5724   0.306E-02    0.278E-02
DAV:  14    -0.188111450820E+03    0.43481E-04   -0.35785E-06  4556   0.187E-02    0.110E-02
DAV:  15    -0.188111446736E+03    0.40845E-05   -0.15552E-06  4456   0.146E-02
   1 F= -.18811145E+03 E0= -.18811145E+03  d E =-.168462E-20

S3, as DFT relaxed it:
P-1; a 4.668, b 8.088, c 9.761, α 89.8, β 90.0, γ 89.9
Mg 2i 0.500 0.665 0.473
Mg 2i 0.503 0.666 0.773
Mg 2i 0.001 0.832 0.532
Ga 2i 0.003 0.832 0.229
Ga 1d 0.500 0.000 0.000
Ga 1c 0.000 0.500 0.000
B 2i 0.508 0.667 0.120
B 2i 0.009 0.834 0.883
B 2i 0.500 0.000 0.366
B 2i 0.001 0.500 0.367
O 2i 0.870 0.686 0.884
O 2i 0.382 0.154 0.379
O 2i 0.151 0.020 0.125
O 2i 0.203 0.019 0.629
O 2i 0.302 0.842 0.885
O 2i 0.325 0.860 0.372
O 2i 0.647 0.819 0.125
O 2i 0.878 0.659 0.370
O 2i 0.660 0.524 0.117
O 2i 0.707 0.517 0.623
O 2i 0.789 0.336 0.874
O 2i 0.827 0.363 0.376
Mg has 6 O at 1.99–2.19 Å; Ga has 6 O at 1.93–2.08 Å; B has 3 O at 1.36–1.41 Å.

The relaxation of S3 on the coarser k-mesh, printed by the script:
step   energy/eV  volume/Å³  force/(eV/Å)  pressure/GPa  cycles
   1   -376.4589    366.987        0.1462         0.999      14
   2  -376.47389     368.49        0.0049         0.023      11

VASP's OSZICAR for S3, on the final 5×3×3 k-mesh:
       N       E                     dE             d eps       ncg     rms          rms(c)
DAV:   1     0.353217521767E+04    0.35322E+04   -0.12314E+05  7544   0.192E+03
DAV:   2     0.174834108781E+03   -0.33573E+04   -0.30450E+04  8472   0.876E+02
DAV:   3    -0.433551136283E+03   -0.60839E+03   -0.58520E+03 10572   0.326E+02
DAV:   4    -0.472802808832E+03   -0.39252E+02   -0.38704E+02 10856   0.905E+01
DAV:   5    -0.474072529943E+03   -0.12697E+01   -0.12655E+01 11256   0.181E+01
DAV:   6    -0.474162550632E+03   -0.90021E-01   -0.89999E-01 14664   0.367E+00    0.307E+01
DAV:   7    -0.398382812075E+03    0.75780E+02   -0.61237E+00  9496   0.228E+01    0.297E+01
DAV:   8    -0.375700158899E+03    0.22683E+02   -0.60386E+01 13688   0.469E+01    0.105E+01
DAV:   9    -0.376386188866E+03   -0.68603E+00   -0.98892E+00 12896   0.148E+01    0.115E+01
DAV:  10    -0.376325952729E+03    0.60236E-01   -0.48174E-01 11576   0.513E+00    0.101E+01
DAV:  11    -0.376820145540E+03   -0.49419E+00   -0.26843E+00  9896   0.721E+00    0.397E+00
DAV:  12    -0.376551240189E+03    0.26891E+00   -0.12584E+00 13304   0.702E+00    0.200E+00
DAV:  13    -0.376554907994E+03   -0.36678E-02   -0.92734E-02 11968   0.146E+00    0.217E+00
DAV:  14    -0.376493815542E+03    0.61092E-01   -0.94857E-02 12720   0.224E+00    0.151E+00
DAV:  15    -0.376479310303E+03    0.14505E-01   -0.16962E-01 12784   0.241E+00    0.103E+00
DAV:  16    -0.376480085678E+03   -0.77538E-03   -0.20483E-02 11852   0.921E-01    0.977E-01
DAV:  17    -0.376485189806E+03   -0.51041E-02   -0.11454E-02 12088   0.613E-01    0.962E-01
DAV:  18    -0.376479768972E+03    0.54208E-02   -0.94451E-03 11360   0.468E-01    0.909E-01
DAV:  19    -0.376479941211E+03   -0.17224E-03   -0.56503E-04 11784   0.941E-02    0.972E-01
DAV:  20    -0.376478667778E+03    0.12734E-02   -0.15778E-03 11096   0.232E-01    0.772E-01
DAV:  21    -0.376478145799E+03    0.52198E-03   -0.29766E-03 11788   0.286E-01    0.513E-01
DAV:  22    -0.376478095280E+03    0.50519E-04   -0.21209E-04 10880   0.778E-02    0.488E-01
DAV:  23    -0.376477895391E+03    0.19989E-03   -0.12653E-04 10944   0.775E-02    0.400E-01
DAV:  24    -0.376477853865E+03    0.41526E-04   -0.24501E-05  6492   0.251E-02    0.387E-01
DAV:  25    -0.376477855637E+03   -0.17721E-05   -0.68921E-06  6192   0.292E-02
   1 F= -.37647786E+03 E0= -.37647786E+03  d E =-.126371E-14

S6, as DFT relaxed it:
P-1; a 4.667, b 8.089, c 9.752, α 89.9, β 89.9, γ 90.0
Mg 2i 0.251 0.416 0.969
Mg 2i 0.750 0.917 0.271
Mg 2i 0.750 0.917 0.972
Ga 2i 0.750 0.584 0.727
Ga 2i 0.744 0.244 0.501
B 2i 0.253 0.418 0.620
B 2i 0.253 0.084 0.383
B 2i 0.248 0.751 0.864
B 2i 0.753 0.250 0.869
O 2i 0.114 0.935 0.382
O 2i 0.129 0.904 0.876
O 2i 0.907 0.769 0.623
O 2i 0.455 0.270 0.129
O 2i 0.545 0.093 0.380
O 2i 0.074 0.610 0.870
O 2i 0.393 0.569 0.624
O 2i 0.631 0.409 0.872
O 2i 0.405 0.275 0.618
O 2i 0.955 0.765 0.123
O 2i 0.045 0.585 0.378
O 2i 0.577 0.114 0.879
Mg has 6 O at 1.98–2.19 Å; Ga has 6 O at 1.95–2.08 Å; B has 3 O at 1.35–1.41 Å.

The relaxation of S6 on the coarser k-mesh, printed by the script:
step   energy/eV  volume/Å³  force/(eV/Å)  pressure/GPa  cycles
   1  -376.38331    366.641        0.1515          1.01      18
   2  -376.39805    368.186        0.0079             0      13

VASP's OSZICAR for S6, on the final 5×3×3 k-mesh:
       N       E                     dE             d eps       ncg     rms          rms(c)
DAV:   1    -0.376419790491E+03   -0.37642E+03   -0.70957E+00  9288   0.172E+01    0.236E+00
DAV:   2    -0.376398454378E+03    0.21336E-01   -0.61510E-01 12376   0.524E+00    0.293E+00
DAV:   3    -0.376405743976E+03   -0.72896E-02   -0.68018E-02 12960   0.113E+00    0.306E+00
DAV:   4    -0.376409068522E+03   -0.33245E-02   -0.12756E-02 13736   0.581E-01    0.232E+00
DAV:   5    -0.376394652341E+03    0.14416E-01   -0.40535E-02 12768   0.784E-01    0.229E+00
DAV:   6    -0.376399366151E+03   -0.47138E-02   -0.64746E-03 11784   0.576E-01    0.350E-01
DAV:   7    -0.376399143623E+03    0.22253E-03   -0.90963E-04 13368   0.153E-01    0.422E-01
DAV:   8    -0.376399586752E+03   -0.44313E-03   -0.21953E-04 12104   0.121E-01    0.310E-01
DAV:   9    -0.376400723794E+03   -0.11370E-02   -0.53391E-04 13760   0.162E-01    0.743E-02
DAV:  10    -0.376400744062E+03   -0.20268E-04   -0.56523E-05  9376   0.697E-02    0.629E-02
DAV:  11    -0.376400975049E+03   -0.23099E-03   -0.32542E-05  8164   0.243E-02    0.234E-02
DAV:  12    -0.376400979033E+03   -0.39833E-05   -0.63796E-06  6916   0.182E-02
   1 F= -.37640098E+03 E0= -.37640098E+03  d E =-.743973E-25

S9, as DFT relaxed it:
P-1; a 4.672, b 9.755, c 12.366, α 89.9, β 79.1, γ 89.9
Mg 2i 0.723 0.028 0.555
Mg 2i 0.723 0.728 0.555
Mg 2i 0.388 0.031 0.222
Mg 2i 0.944 0.969 0.111
Mg 1e 0.500 0.500 0.000
Ga 2i 0.838 0.499 0.336
Ga 2i 0.389 0.726 0.225
Ga 2i 0.945 0.274 0.112
B 2i 0.725 0.383 0.555
B 2i 0.830 0.131 0.334
B 2i 0.831 0.865 0.334
B 2i 0.383 0.378 0.222
B 2i 0.940 0.628 0.111
B 2i 0.501 0.135 0.000
O 2i 0.363 0.618 0.544
O 2i 0.004 0.127 0.227
O 2i 0.186 0.383 0.318
O 2i 0.136 0.871 0.319
O 2i 0.988 0.620 0.438
O 2i 0.961 0.121 0.424
O 2i 0.681 0.378 0.224
O 2i 0.705 0.871 0.240
O 2i 0.485 0.623 0.347
O 2i 0.533 0.124 0.344
O 2i 0.661 0.876 0.436
O 2i 0.041 0.624 0.210
O 2i 0.672 0.126 0.895
O 2i 0.864 0.370 0.986
O 2i 0.799 0.875 0.987
O 2i 0.647 0.629 0.113
O 2i 0.632 0.127 0.091
O 2i 0.295 0.370 0.122
Mg has 6 O at 1.98–2.19 Å; Ga has 6 O at 1.91–2.13 Å; B has 3 O at 1.36–1.41 Å.

The relaxation of S9 on the coarser k-mesh, printed by the script:
step   energy/eV  volume/Å³  force/(eV/Å)  pressure/GPa  cycles
   1  -564.54569    551.199        0.1821         1.007      15
   2  -564.56911    553.407        0.0132        -0.029      12

VASP's OSZICAR for S9, on the final 5×3×2 k-mesh:
       N       E                     dE             d eps       ncg     rms          rms(c)
DAV:   1    -0.564610575074E+03   -0.56461E+03   -0.10853E+01  9750   0.176E+01    0.292E+00
DAV:   2    -0.564573928575E+03    0.36646E-01   -0.94144E-01 12860   0.541E+00    0.349E+00
DAV:   3    -0.564586057160E+03   -0.12129E-01   -0.11997E-01 13500   0.123E+00    0.382E+00
DAV:   4    -0.564580907238E+03    0.51499E-02   -0.11825E-02 13930   0.723E-01    0.535E+00
DAV:   5    -0.564571627683E+03    0.92796E-02   -0.10835E-01 14290   0.209E+00    0.183E+00
DAV:   6    -0.564574932756E+03   -0.33051E-02   -0.15258E-02 12600   0.822E-01    0.734E-01
DAV:   7    -0.564576125599E+03   -0.11928E-02   -0.27216E-03 14690   0.275E-01    0.425E-01
DAV:   8    -0.564577113155E+03   -0.98756E-03   -0.58252E-04 13500   0.120E-01    0.257E-01
DAV:   9    -0.564577813425E+03   -0.70027E-03   -0.13958E-04 10710   0.688E-02    0.128E-01
DAV:  10    -0.564578089524E+03   -0.27610E-03   -0.63607E-05  8760   0.325E-02    0.605E-02
DAV:  11    -0.564578348153E+03   -0.25863E-03   -0.18744E-05  7780   0.279E-02    0.709E-03
DAV:  12    -0.564578392587E+03   -0.44434E-04   -0.98962E-06  7130   0.152E-02    0.294E-03
DAV:  13    -0.564578363068E+03    0.29519E-04   -0.53038E-06  7370   0.152E-02    0.919E-03
DAV:  14    -0.564578372959E+03   -0.98907E-05   -0.30493E-06  7050   0.724E-03
   1 F= -.56457837E+03 E0= -.56457837E+03  d E =-.216864E-14

S14, as DFT relaxed it:
P1; a 8.516, b 8.894, c 9.375, α 72.5, β 63.3, γ 77.1
Mg 0.833 0.500 0.668
Mg 0.991 0.126 0.846
Mg 0.677 0.873 0.488
Mg 0.165 0.499 0.330
Mg 0.325 0.129 0.508
Mg 0.004 0.868 0.160
Mg 0.496 0.498 0.001
Mg 0.659 0.129 0.178
Mg 0.142 0.531 0.028
Ga 0.187 0.467 0.639
Ga 0.479 0.532 0.696
Ga 0.522 0.466 0.305
Ga 0.812 0.536 0.361
Ga 0.858 0.466 0.973
Ga 0.343 0.864 0.823
B 0.713 0.786 0.805
B 0.702 0.206 0.463
B 0.966 0.792 0.867
B 0.948 0.215 0.536
B 0.050 0.786 0.470
B 0.033 0.202 0.131
B 0.294 0.794 0.546
B 0.283 0.214 0.200
B 0.387 0.785 0.129
B 0.372 0.198 0.798
B 0.627 0.797 0.206
B 0.616 0.214 0.869
O 0.712 0.621 0.863
O 0.980 0.373 0.792
O 0.620 0.116 0.428
O 0.601 0.865 0.733
O 0.013 0.631 0.888
O 0.654 0.370 0.437
O 0.828 0.143 0.524
O 0.832 0.859 0.816
O 0.685 0.627 0.544
O 0.948 0.381 0.476
O 0.058 0.140 0.608
O 0.054 0.882 0.899
O 0.049 0.620 0.531
O 0.313 0.376 0.457
O 0.956 0.110 0.092
O 0.943 0.863 0.397
O 0.344 0.631 0.567
O 0.979 0.364 0.112
O 0.164 0.140 0.187
O 0.168 0.858 0.487
O 0.014 0.630 0.215
O 0.285 0.378 0.139
O 0.391 0.136 0.274
O 0.374 0.884 0.585
O 0.380 0.622 0.195
O 0.645 0.376 0.123
O 0.293 0.103 0.764
O 0.281 0.860 0.049
O 0.672 0.633 0.234
O 0.324 0.363 0.767
O 0.498 0.139 0.857
O 0.503 0.860 0.142
O 0.360 0.634 0.869
O 0.616 0.380 0.806
O 0.725 0.140 0.941
O 0.707 0.886 0.244
Mg has 5 or 6 O at 1.96–2.31 Å; Ga has 5 or 6 O at 1.83–2.22 Å; B has 3 O at 1.33–1.41 Å.

The relaxation of S14 on the coarser k-mesh, printed by the script:
step   energy/eV  volume/Å³  force/(eV/Å)  pressure/GPa  cycles
   1  -563.97139     612.91        0.2638         0.701      16
   2  -564.03707    609.258        0.1156         0.062      12
   3  -564.05942    606.697        0.2102        -0.368      11
   4  -564.06909    604.424        0.1074        -0.265      12
   5  -564.06945    602.542        0.2536        -0.052      12
   6  -564.07693    601.786         0.103         0.001      12
   7  -564.07757    601.518        0.0389        -0.012      12

VASP's OSZICAR for S14, on the final 3×3×3 k-mesh:
       N       E                     dE             d eps       ncg     rms          rms(c)
DAV:   1     0.503158901756E+04    0.50316E+04   -0.18470E+05  7140   0.181E+03
DAV:   2     0.197653687132E+03   -0.48339E+04   -0.43394E+04  8115   0.821E+02
DAV:   3    -0.661824022318E+03   -0.85948E+03   -0.83018E+03 10065   0.305E+02
DAV:   4    -0.712388263843E+03   -0.50564E+02   -0.49921E+02 10245   0.834E+01
DAV:   5    -0.714050288984E+03   -0.16620E+01   -0.16581E+01 10590   0.165E+01
DAV:   6    -0.714179810591E+03   -0.12952E+00   -0.12950E+00 13920   0.343E+00    0.383E+01
DAV:   7    -0.598950159596E+03    0.11523E+03   -0.89350E+00  9015   0.222E+01    0.369E+01
DAV:   8    -0.562359806382E+03    0.36590E+02   -0.11511E+02 13050   0.531E+01    0.130E+01
DAV:   9    -0.564440626631E+03   -0.20808E+01   -0.11893E+01 10665   0.123E+01    0.149E+01
DAV:  10    -0.564463918790E+03   -0.23292E-01   -0.29333E-01  9765   0.274E+00    0.146E+01
DAV:  11    -0.566975630554E+03   -0.25117E+01   -0.57976E+00 12015   0.103E+01    0.142E+01
DAV:  12    -0.564180102586E+03    0.27955E+01   -0.94905E+00 12660   0.178E+01    0.328E+00
DAV:  13    -0.564211485616E+03   -0.31383E-01   -0.66358E-01 10500   0.322E+00    0.324E+00
DAV:  14    -0.564154820754E+03    0.56665E-01   -0.54866E-02 14070   0.146E+00    0.327E+00
DAV:  15    -0.564151721923E+03    0.30988E-02   -0.36010E-02 13170   0.111E+00    0.304E+00
DAV:  16    -0.564116010970E+03    0.35711E-01   -0.52868E-01 11235   0.462E+00    0.259E+00
DAV:  17    -0.564089099187E+03    0.26912E-01   -0.26100E-01 11325   0.220E+00    0.161E+00
DAV:  18    -0.564081020473E+03    0.80787E-02   -0.98069E-02 12225   0.229E+00    0.107E+00
DAV:  19    -0.564080923628E+03    0.96845E-04   -0.13581E-02  9900   0.424E-01    0.103E+00
DAV:  20    -0.564081469003E+03   -0.54538E-03   -0.75013E-04 12285   0.158E-01    0.104E+00
DAV:  21    -0.564078705693E+03    0.27633E-02   -0.59112E-03 12465   0.709E-01    0.557E-01
DAV:  22    -0.564077766022E+03    0.93967E-03   -0.63111E-03 11505   0.406E-01    0.310E-01
DAV:  23    -0.564077679609E+03    0.86413E-04   -0.67328E-04 10740   0.167E-01    0.306E-01
DAV:  24    -0.564076549544E+03    0.11301E-02   -0.37653E-03 13560   0.364E-01    0.222E-01
DAV:  25    -0.564076198402E+03    0.35114E-03   -0.75993E-04 13170   0.202E-01    0.206E-01
DAV:  26    -0.564076107654E+03    0.90748E-04   -0.25661E-04 11085   0.118E-01    0.155E-01
DAV:  27    -0.564075973936E+03    0.13372E-03   -0.44259E-04 12810   0.206E-01    0.664E-02
DAV:  28    -0.564075972313E+03    0.16230E-05   -0.12504E-04  7800   0.637E-02
   1 F= -.56407597E+03 E0= -.56407597E+03  d E =-.199217E-15

S19, as DFT relaxed it:
P1; a 7.947, b 9.421, c 9.733, α 65.5, β 67.2, γ 72.4
Mg 0.494 0.999 0.499
Mg 0.835 0.076 0.129
Mg 0.499 0.333 0.498
Mg 0.834 0.411 0.129
Mg 0.162 0.594 0.869
Mg 0.495 0.669 0.501
Mg 0.834 0.745 0.127
Mg 0.169 0.902 0.530
Mg 0.162 0.921 0.868
Ga 0.828 0.095 0.467
Ga 0.172 0.233 0.533
Ga 0.164 0.256 0.869
Ga 0.826 0.431 0.465
Ga 0.172 0.571 0.536
Ga 0.825 0.765 0.467
B 0.513 0.031 0.786
B 0.163 0.449 0.204
B 0.829 0.885 0.795
B 0.483 0.307 0.214
B 0.516 0.356 0.785
B 0.162 0.785 0.204
B 0.835 0.223 0.795
B 0.480 0.640 0.216
B 0.519 0.693 0.786
B 0.168 0.120 0.199
B 0.837 0.547 0.795
B 0.486 0.973 0.214
O 0.572 0.106 0.622
O 0.768 0.986 0.374
O 0.947 0.812 0.885
O 0.046 0.521 0.114
O 0.900 0.915 0.632
O 0.091 0.418 0.368
O 0.350 0.404 0.141
O 0.641 0.929 0.860
O 0.329 0.057 0.864
O 0.422 0.234 0.380
O 0.664 0.284 0.140
O 0.225 0.346 0.632
O 0.574 0.435 0.621
O 0.769 0.317 0.376
O 0.954 0.155 0.885
O 0.047 0.858 0.113
O 0.907 0.253 0.633
O 0.088 0.752 0.369
O 0.348 0.740 0.143
O 0.648 0.263 0.859
O 0.332 0.373 0.862
O 0.418 0.561 0.381
O 0.661 0.616 0.142
O 0.231 0.672 0.631
O 0.578 0.769 0.621
O 0.769 0.651 0.376
O 0.956 0.469 0.885
O 0.055 0.192 0.101
O 0.908 0.578 0.631
O 0.088 0.093 0.359
O 0.354 0.075 0.139
O 0.653 0.595 0.858
O 0.338 0.715 0.862
O 0.426 0.898 0.377
O 0.667 0.952 0.135
O 0.229 0.019 0.628
Mg has 5 or 6 O at 1.96–2.34 Å; Ga has 5 or 6 O at 1.82–2.20 Å; B has 3 O at 1.33–1.41 Å.

The relaxation of S19 on the coarser k-mesh, printed by the script:
step   energy/eV  volume/Å³  force/(eV/Å)  pressure/GPa  cycles
   1  -563.88385    614.387        0.2597         0.668      14
   2   -563.9485    610.706        0.1092        -0.031      12
   3  -563.96791    608.322        0.2291        -0.451      12
   4  -563.98158    606.446        0.1205        -0.246      11
   5  -563.98829    604.217        0.1272        -0.129      12
   6  -563.97924    601.235        0.3776         0.089      12
   7  -563.99056    603.263        0.0639         0.132      12
   8  -563.98992    601.629        0.1175        -0.056      12
   9  -563.99222    602.554        0.0194        -0.004      12

VASP's OSZICAR for S19, on the final 4×3×3 k-mesh:
       N       E                     dE             d eps       ncg     rms          rms(c)
DAV:   1    -0.564034468194E+03   -0.56403E+03   -0.10708E+01 11820   0.168E+01    0.295E+00
DAV:   2    -0.563994697139E+03    0.39771E-01   -0.99299E-01 17295   0.519E+00    0.444E+00
DAV:   3    -0.564005624808E+03   -0.10928E-01   -0.85833E-02 15315   0.108E+00    0.451E+00
DAV:   4    -0.564011472689E+03   -0.58479E-02   -0.44308E-02 17955   0.222E+00    0.298E+00
DAV:   5    -0.563999520813E+03    0.11952E-01   -0.58471E-02 16620   0.108E+00    0.292E+00
DAV:   6    -0.563994992966E+03    0.45278E-02   -0.25406E-02 17145   0.150E+00    0.698E-01
DAV:   7    -0.563995321923E+03   -0.32896E-03   -0.36877E-03 14925   0.234E-01    0.606E-01
DAV:   8    -0.563995840721E+03   -0.51880E-03   -0.90576E-04 17640   0.331E-01    0.668E-01
DAV:   9    -0.563995844464E+03   -0.37428E-05   -0.29961E-04 14805   0.909E-02    0.681E-01
DAV:  10    -0.563994601952E+03    0.12425E-02   -0.15567E-03 16065   0.421E-01    0.657E-01
DAV:  11    -0.563994430464E+03    0.17149E-03   -0.67175E-04 16650   0.218E-01    0.506E-01
DAV:  12    -0.563994425961E+03    0.45036E-05   -0.22393E-04 12150   0.178E-01    0.344E-01
DAV:  13    -0.563994435472E+03   -0.95117E-05   -0.25733E-04 15750   0.158E-01    0.227E-01
DAV:  14    -0.563994419177E+03    0.16295E-04   -0.13136E-04 10410   0.410E-02
   1 F= -.56399442E+03 E0= -.56399442E+03  d E =-.103539E-18

S20, as DFT relaxed it:
P1; a 8.588, b 9.134, c 9.644, α 97.2, β 111.5, γ 116.9
Mg 0.835 0.833 0.000
Mg 0.598 0.746 0.371
Mg 0.397 0.255 0.628
Mg 0.499 0.500 0.000
Mg 0.263 0.410 0.370
Mg 0.076 0.926 0.631
Mg 0.168 0.164 0.001
Mg 0.159 0.842 0.976
Mg 0.932 0.076 0.371
Ga 0.175 0.490 0.026
Ga 0.819 0.510 0.968
Ga 0.843 0.154 0.031
Ga 0.487 0.174 0.972
Ga 0.507 0.823 0.029
Ga 0.741 0.593 0.634
B 0.523 0.013 0.288
B 0.736 0.924 0.711
B 0.262 0.074 0.290
B 0.484 0.992 0.710
B 0.183 0.674 0.285
B 0.406 0.599 0.709
B 0.929 0.738 0.290
B 0.147 0.654 0.714
B 0.853 0.341 0.288
B 0.071 0.263 0.708
B 0.602 0.407 0.297
B 0.818 0.330 0.709
O 0.109 0.642 0.117
O 0.864 0.007 0.873
O 0.577 0.940 0.643
O 0.663 0.983 0.365
O 0.133 0.992 0.128
O 0.882 0.358 0.873
O 0.341 0.018 0.634
O 0.428 0.062 0.354
O 0.453 0.649 0.126
O 0.544 0.349 0.875
O 0.768 0.824 0.618
O 0.230 0.169 0.385
O 0.779 0.309 0.121
O 0.530 0.677 0.873
O 0.243 0.614 0.643
O 0.326 0.646 0.358
O 0.802 0.658 0.126
O 0.557 0.026 0.877
O 0.999 0.679 0.637
O 0.090 0.721 0.353
O 0.118 0.316 0.122
O 0.215 0.023 0.872
O 0.443 0.507 0.617
O 0.895 0.830 0.384
O 0.458 0.986 0.123
O 0.196 0.343 0.872
O 0.911 0.283 0.643
O 0.995 0.314 0.361
O 0.472 0.331 0.134
O 0.217 0.682 0.877
O 0.674 0.359 0.633
O 0.763 0.391 0.358
O 0.786 0.980 0.125
O 0.862 0.676 0.864
O 0.105 0.169 0.616
O 0.573 0.503 0.396
Mg has 6 O at 1.95–2.39 Å; Ga has 5 or 6 O at 1.84–2.24 Å; B has 3 O at 1.32–1.44 Å.

The relaxation of S20 on the coarser k-mesh, printed by the script:
step   energy/eV  volume/Å³  force/(eV/Å)  pressure/GPa  cycles
   1  -564.09085    595.793        0.2546         0.863      13
   2  -564.10729    590.139        0.2584         1.483      11
   3  -564.15693    588.098        0.1403         0.853      13
   4  -564.17925    588.217        0.0503        -0.101      11
   5  -564.17981    587.757         0.045         -0.04      12
   6  -564.17991    587.786        0.0092        -0.002      13

VASP's OSZICAR for S20, on the final 4×3×3 k-mesh:
       N       E                     dE             d eps       ncg     rms          rms(c)
DAV:   1    -0.564219408752E+03   -0.56422E+03   -0.10687E+01 11895   0.168E+01    0.290E+00
DAV:   2    -0.564182702524E+03    0.36706E-01   -0.95149E-01 17550   0.485E+00    0.434E+00
DAV:   3    -0.564192313610E+03   -0.96111E-02   -0.75112E-02 15120   0.952E-01    0.437E+00
DAV:   4    -0.564195957208E+03   -0.36436E-02   -0.51230E-02 17955   0.213E+00    0.207E+00
DAV:   5    -0.564181740474E+03    0.14217E-01   -0.38142E-02 16200   0.902E-01    0.168E+00
DAV:   6    -0.564181929606E+03   -0.18913E-03   -0.99014E-03 17280   0.772E-01    0.403E-01
DAV:   7    -0.564182025646E+03   -0.96041E-04   -0.22157E-03 16065   0.178E-01    0.360E-01
DAV:   8    -0.564181901846E+03    0.12380E-03   -0.27443E-04 16860   0.997E-02    0.347E-01
DAV:   9    -0.564181178261E+03    0.72358E-03   -0.51612E-04 16590   0.246E-01    0.380E-01
DAV:  10    -0.564181072467E+03    0.10579E-03   -0.57566E-04 16890   0.263E-01    0.315E-01
DAV:  11    -0.564181317940E+03   -0.24547E-03   -0.18561E-04 13665   0.105E-01    0.182E-01
DAV:  12    -0.564181325175E+03   -0.72345E-05   -0.64354E-05 10545   0.332E-02
   1 F= -.56418133E+03 E0= -.56418133E+03  d E =-.242669E-19

S24, as DFT relaxed it:
P1; a 6.189, b 7.597, c 8.706, α 98.9, β 101.7, γ 98.1
Mg 0.933 0.010 0.006
Mg 0.354 0.154 0.635
Mg 0.509 0.863 0.373
Mg 0.437 0.012 0.005
Mg 0.744 0.326 0.984
Mg 0.013 0.860 0.376
Ga 0.130 0.693 0.031
Ga 0.240 0.318 0.973
Ga 0.854 0.158 0.639
Ga 0.634 0.693 0.033
B 0.201 0.516 0.290
B 0.270 0.198 0.295
B 0.598 0.816 0.714
B 0.669 0.501 0.718
B 0.695 0.521 0.292
B 0.771 0.204 0.300
B 0.090 0.818 0.713
B 0.156 0.499 0.713
O 0.590 0.480 0.127
O 0.431 0.200 0.875
O 0.590 0.948 0.622
O 0.232 0.686 0.365
O 0.250 0.151 0.131
O 0.615 0.863 0.876
O 0.591 0.638 0.647
O 0.266 0.375 0.359
O 0.430 0.813 0.127
O 0.769 0.544 0.881
O 0.640 0.328 0.640
O 0.287 0.070 0.389
O 0.102 0.474 0.122
O 0.940 0.195 0.868
O 0.074 0.947 0.621
O 0.732 0.692 0.367
O 0.755 0.148 0.140
O 0.112 0.862 0.876
O 0.090 0.640 0.645
O 0.765 0.381 0.361
O 0.932 0.812 0.130
O 0.258 0.536 0.877
O 0.120 0.326 0.635
O 0.788 0.080 0.402
Mg has 6 O at 1.95–2.33 Å; Ga has 5 or 6 O at 1.85–2.25 Å; B has 3 O at 1.33–1.43 Å.

The relaxation of S24 on the coarser k-mesh, printed by the script:
step   energy/eV  volume/Å³  force/(eV/Å)  pressure/GPa  cycles
   1  -376.03794    392.202        0.2561         0.874      28
   2  -376.04119    386.873        0.2508          1.88      11
   3  -376.07666    389.902        0.0662        -0.185      12
   4  -376.07748    389.688        0.0287         0.027      12

VASP's OSZICAR for S24, on the final 4×3×3 k-mesh:
       N       E                     dE             d eps       ncg     rms          rms(c)
DAV:   1    -0.376117627141E+03   -0.37612E+03   -0.74304E+00  8016   0.177E+01    0.237E+00
DAV:   2    -0.376094125185E+03    0.23502E-01   -0.59331E-01 10608   0.515E+00    0.338E+00
DAV:   3    -0.376101394974E+03   -0.72698E-02   -0.67356E-02 10184   0.124E+00    0.348E+00
DAV:   4    -0.376108203288E+03   -0.68083E-02   -0.26514E-02 11288   0.227E+00    0.278E+00
DAV:   5    -0.376107350850E+03    0.85244E-03   -0.58818E-02 11216   0.220E+00    0.289E+00
DAV:   6    -0.376094791004E+03    0.12560E-01   -0.42456E-02 10824   0.262E+00    0.569E-01
DAV:   7    -0.376094926078E+03   -0.13507E-03   -0.67488E-03 10496   0.475E-01    0.399E-01
DAV:   8    -0.376095496868E+03   -0.57079E-03   -0.16853E-03 10808   0.448E-01    0.560E-01
DAV:   9    -0.376095149819E+03    0.34705E-03   -0.61842E-04 10680   0.293E-01    0.450E-01
DAV:  10    -0.376094692312E+03    0.45751E-03   -0.12570E-03 10664   0.488E-01    0.256E-01
DAV:  11    -0.376094713163E+03   -0.20851E-04   -0.74296E-04 11336   0.283E-01    0.144E-01
DAV:  12    -0.376094752736E+03   -0.39573E-04   -0.31578E-04  7056   0.656E-02    0.141E-01
DAV:  13    -0.376094755081E+03   -0.23452E-05   -0.40628E-05  6612   0.186E-02
   1 F= -.37609476E+03 E0= -.37609476E+03  d E =-.229559E-16

GaBO3, as DFT relaxed it:
R-3c; a 4.571, b 4.571, c 14.150, α 90.0, β 90.0, γ 120.0
Ga 6b 0.000 0.000 0.000
B 6a 0.000 0.000 0.250
O 18e 0.000 0.699 0.250
Ga has 6 O at 1.99 Å; B has 3 O at 1.38 Å.

The relaxation of GaBO3 on the coarser k-mesh, printed by the script:
step  energy/eV  volume/Å³  force/(eV/Å)  pressure/GPa  cycles
   1  -95.08805     85.893        0.0493        -1.272      11
   2  -95.09039      85.34        0.0005         0.022      11

VASP's OSZICAR for GaBO3, on the final 7×6×5 k-mesh:
       N       E                     dE             d eps       ncg     rms          rms(c)
DAV:   1    -0.950958228832E+02   -0.95096E+02   -0.22478E+00 15056   0.185E+01    0.219E+00
DAV:   2    -0.950886927950E+02    0.71301E-02   -0.23392E-01 15846   0.724E+00    0.168E+00
DAV:   3    -0.950927867187E+02   -0.40939E-02   -0.40291E-02 19544   0.153E+00    0.145E+00
DAV:   4    -0.950919724702E+02    0.81425E-03   -0.34088E-03 16478   0.501E-01    0.513E-01
DAV:   5    -0.950914241260E+02    0.54834E-03   -0.55628E-04 15860   0.282E-01    0.268E-01
DAV:   6    -0.950899623487E+02    0.14618E-02   -0.15436E-04 17532   0.132E-01    0.384E-01
DAV:   7    -0.950909319275E+02   -0.96958E-03   -0.30651E-05 13420   0.528E-02    0.113E-02
DAV:   8    -0.950909139286E+02    0.17999E-04   -0.21788E-06 10788   0.160E-02    0.191E-03
DAV:   9    -0.950909275906E+02   -0.13662E-04   -0.62721E-07 10308   0.100E-02    0.320E-03
DAV:  10    -0.950909278910E+02   -0.30031E-06   -0.21385E-07 10602   0.586E-03
   1 F= -.95090928E+02 E0= -.95090928E+02  d E =-.548292E-12

MgGaBO4, as DFT relaxed it:
Pnma; a 9.191, b 3.052, c 9.287, α 90.0, β 90.0, γ 90.0
Mg 4c 0.604 0.250 0.814
Ga 4c 0.616 0.250 0.432
B 4c 0.665 0.250 0.129
O 4c 0.009 0.250 0.884
O 4c 0.521 0.250 0.129
O 4c 0.743 0.250 0.999
O 4c 0.742 0.250 0.259
Mg has 6 O at 1.98–2.14 Å; Ga has 6 O at 1.96–2.10 Å; B has 3 O at 1.33–1.40 Å.

The relaxation of MgGaBO4 on the coarser k-mesh, printed by the script:
step   energy/eV  volume/Å³  force/(eV/Å)  pressure/GPa  cycles
   1  -255.10395    263.378        0.1731        -1.418      24
   2  -255.12776    260.502        0.0104        -0.002      12

VASP's OSZICAR for MgGaBO4, on the final 8×3×3 k-mesh:
       N       E                     dE             d eps       ncg     rms          rms(c)
DAV:   1    -0.255161138167E+03   -0.25516E+03   -0.54363E+00  6056   0.178E+01    0.222E+00
DAV:   2    -0.255144251065E+03    0.16887E-01   -0.55535E-01  8272   0.572E+00    0.353E+00
DAV:   3    -0.255151964112E+03   -0.77130E-02   -0.50336E-02  7816   0.129E+00    0.360E+00
DAV:   4    -0.255152356985E+03   -0.39287E-03   -0.52431E-03  8944   0.315E-01    0.415E+00
DAV:   5    -0.255149931005E+03    0.24260E-02   -0.38128E-02  8032   0.151E+00    0.180E+00
DAV:   6    -0.255149511478E+03    0.41953E-03   -0.64414E-03  8960   0.451E-01    0.144E+00
DAV:   7    -0.255148783500E+03    0.72798E-03   -0.12702E-03  9240   0.164E-01    0.999E-01
DAV:   8    -0.255145996201E+03    0.27873E-02   -0.12339E-03  8888   0.152E-01    0.454E-01
DAV:   9    -0.255144935792E+03    0.10604E-02   -0.41977E-04  8504   0.165E-01    0.532E-01
DAV:  10    -0.255145063576E+03   -0.12778E-03   -0.79520E-05  7248   0.820E-02    0.551E-01
DAV:  11    -0.255144982644E+03    0.80933E-04   -0.72427E-04  7992   0.294E-01    0.268E-01
DAV:  12    -0.255145242136E+03   -0.25949E-03   -0.27589E-04  8016   0.116E-01    0.123E-01
DAV:  13    -0.255145460030E+03   -0.21789E-03   -0.15643E-05  4920   0.290E-02    0.939E-02
DAV:  14    -0.255145256733E+03    0.20330E-03   -0.14117E-04  8136   0.117E-01    0.287E-02
DAV:  15    -0.255145292442E+03   -0.35709E-04   -0.17184E-05  4712   0.269E-02    0.186E-02
DAV:  16    -0.255145346320E+03   -0.53878E-04   -0.24519E-06  4224   0.157E-02    0.115E-02
DAV:  17    -0.255145347833E+03   -0.15125E-05   -0.10682E-06  4096   0.116E-02
   1 F= -.25514535E+03 E0= -.25514535E+03  d E =-.136567E-14
